# A search for the first reaction for F1-1: Na4SrTe2F2

Its self-consistent runs, the preliminary ones and those for corrections included. Energies and band edges depend on the cutoff and k-points, and different programs and functionals share no zero
| Program | Functional | Cutoff (eV) | Cell | Å³/atom | k-points | Energy (eV) | Pressure (GPa) | Largest force (eV/Å) |
| --- | --- | --- | --- | --- | --- | --- | --- | --- |
| VASP | r2scan+rvv10 (spin) | 500 | Sr1F2 | 16.284 | 10 | −38.01568 |  | 0.0000 |
| VASP | r2scan+rvv10 | 600 | Sr1F2 | 15.960 | 8 | −38.01176 | 0.040 | 0.0000 |
| VASP | r2scan+rvv10 | 600 | Sr1F2 | 15.960 | 22 | −38.01267 | 0.046 | 0.0000 |
| VASP | r2scan+rvv10 (spin) | 500 | Sr1Te1 | 37.792 | 8 | −48.85987 |  | 0.0000 |
| VASP | r2scan+rvv10 | 600 | Sr1Te1 | 37.225 | 8 | −48.86227 | −0.003 | 0.0000 |
| VASP | r2scan+rvv10 | 600 | Sr1Te1 | 37.225 | 20 | −48.87360 | −0.071 | 0.0000 |
| VASP | r2scan+rvv10 (spin) | 500 | Na3Te1F1 | 20.095 | 8 | −47.29690 |  | 0.0000 |
| VASP | r2scan+rvv10 | 600 | Na3Te1F1 | 19.891 | 6 | −47.28407 | −0.008 | 0.0000 |
| VASP | r2scan+rvv10 | 600 | Na3Te1F1 | 19.891 | 19 | −47.29899 | 0.017 | 0.0000 |
| VASP | r2scan+rvv10 (spin) | 500 | Mg4O8 | 9.434 | 8 | −85.56784 |  | 0.1088 |
| VASP | r2scan+rvv10 | 600 | Mg4O8 | 9.289 | 6 | −85.58660 | 0.085 | 0.0065 |
| VASP | r2scan+rvv10 | 600 | Mg4O8 | 9.289 | 22 | −85.58614 | 0.089 | 0.0067 |
| VASP | r2scan+rvv10 (spin) | 500 | Mg1O1 | 9.263 | 16 | −15.89598 |  | 0.0000 |
| VASP | r2scan+rvv10 | 600 | Mg1O1 | 9.173 | 16 | −15.89379 | 0.041 | 0.0000 |
| VASP | r2scan+rvv10 | 600 | Mg1O1 | 9.173 | 47 | −15.89402 | 0.042 | 0.0000 |
| VASP | r2scan+rvv10 (spin) | 500 | Mg12O12 | 9.341 | 7 | −189.66485 |  | 0.0317 |
| VASP | r2scan+rvv10 | 600 | Mg12O12 | 9.227 | 6 | −189.64492 | 0.024 | 0.0032 |
| VASP | r2scan+rvv10 | 600 | Mg12O12 | 9.227 | 14 | −189.64770 | 0.016 | 0.0028 |
| VASP | r2scan+rvv10 (spin) | 500 | Mg8O8 | 9.372 | 8 | −126.07959 |  | 0.0653 |
| VASP | r2scan+rvv10 | 600 | Mg8O8 | 9.251 | 8 | −126.07333 | 0.035 | 0.0068 |
| VASP | r2scan+rvv10 | 600 | Mg8O8 | 9.251 | 21 | −126.07384 | 0.040 | 0.0067 |
| VASP | r2scan+rvv10 (spin) | 500 | Na4Mg4F12 | 11.100 | 10 | −134.29173 |  | 0.0334 |
| VASP | r2scan+rvv10 | 600 | Na4Mg4F12 | 10.891 | 8 | −134.24777 | −0.062 | 0.0099 |
| VASP | r2scan+rvv10 | 600 | Na4Mg4F12 | 10.891 | 26 | −134.24746 | −0.068 | 0.0096 |
| VASP | r2scan+rvv10 (spin) | 500 | Na1Mg31O32 | 9.306 | 4 | −502.92448 |  | 0.0635 |
| VASP | r2scan+rvv10 | 600 | Na1Mg31O32 | 9.247 | 4 | −502.93112 | 0.037 | 0.0081 |
| VASP | r2scan+rvv10 | 600 | Na1Mg31O32 | 9.247 | 10 | −502.93160 | 0.005 | 0.0079 |
| VASP | r2scan+rvv10 (spin) | 500 | Na2Te1 | 31.950 | 8 | −35.13751 |  | 0.0000 |
| VASP | r2scan+rvv10 | 600 | Na2Te1 | 31.648 | 4 | −35.10225 | −0.007 | 0.0000 |
| VASP | r2scan+rvv10 | 600 | Na2Te1 | 31.648 | 16 | −35.14547 | −0.074 | 0.0000 |
